# A search for the first reaction for S6: PtPb3Cl10

Its self-consistent runs, the preliminary ones and those for corrections included. Energies and band edges depend on the cutoff and k-points, and different programs and functionals share no zero
| Program | Functional | Cutoff (eV) | Cell | Å³/atom | k-points | Energy (eV) | Pressure (GPa) | Largest force (eV/Å) |
| --- | --- | --- | --- | --- | --- | --- | --- | --- |
| VASP | r2scan+rvv10 (spin) | 500 | Pb4Cl8 | 26.888 | 8 | −285.51118 |  | 0.0285 |
| VASP | r2scan+rvv10 | 600 | Pb4Cl8 | 25.829 | 6 | −285.58023 | −0.005 | 0.0029 |
| VASP | r2scan+rvv10 | 600 | Pb4Cl8 | 25.829 | 18 | −285.58314 | 0.064 | 0.0036 |
| VASP | r2scan+rvv10 (spin) | 500 | Pt2Pb2Cl12 | 25.897 | 7 | −297.76150 |  | 0.0985 |
| VASP | r2scan+rvv10 | 600 | Pt2Pb2Cl12 | 25.038 | 5 | −297.96430 | 0.009 | 0.0090 |
| VASP | r2scan+rvv10 | 600 | Pt2Pb2Cl12 | 25.010 | 5 | −297.96437 | 0.005 | 0.0007 |
| VASP | r2scan+rvv10 | 600 | Pt2Pb2Cl12 | 25.010 | 24 | −297.96611 | 0.079 | 0.0021 |
| VASP | r2scan+rvv10 (spin) | 500 | Li1F3 | 11.121 | 16 | −18.66044 |  | 0.1410 |
| VASP | r2scan+rvv10 | 600 | Li1F3 | 10.552 | 10 | −18.66718 | −0.050 | 0.0017 |
| VASP | r2scan+rvv10 | 600 | Li1F3 | 10.552 | 58 | −18.66886 | −0.058 | 0.0030 |
| VASP | r2scan+rvv10 (spin) | 500 | Li4F3 | 9.620 | 14 | −43.44792 |  | 0.6226 |
| VASP | r2scan+rvv10 | 600 | Li4F3 | 9.490 | 20 | −43.52437 | −0.055 | 0.0113 |
| VASP | r2scan+rvv10 | 600 | Li4F3 | 9.490 | 88 | −43.51626 | −0.279 | 0.0108 |
| VASP | r2scan+rvv10 (spin) | 500 | Li1F1 | 8.176 | 20 | −13.27824 |  | 0.0000 |
| VASP | r2scan+rvv10 | 600 | Li1F1 | 7.865 | 16 | −13.28396 | 0.098 | 0.0000 |
| VASP | r2scan+rvv10 | 600 | Li1F1 | 7.865 | 56 | −13.28395 | −0.220 | 0.0000 |
| VASP | r2scan+rvv10 (spin) | 500 | Li2F2 | 9.887 | 21 | −26.37301 |  | 0.0096 |
| VASP | r2scan+rvv10 | 600 | Li2F2 | 9.807 | 15 | −26.37538 | 0.015 | 0.0049 |
| VASP | r2scan+rvv10 | 600 | Li2F2 | 9.807 | 56 | −26.37532 | −0.108 | 0.0024 |
| VASP | r2scan+rvv10 (spin) | 500 | Li1F1 | 8.054 | 20 | −12.66042 |  | 0.0000 |
| VASP | r2scan+rvv10 | 600 | Li1F1 | 7.894 | 19 | −12.66759 | 0.078 | 0.0000 |
| VASP | r2scan+rvv10 | 600 | Li1F1 | 7.894 | 60 | −12.66755 | 0.007 | 0.0000 |
| VASP | r2scan+rvv10 (spin) | 500 | Li3Cl1F2 | 11.113 | 21 | −40.40490 |  | 0.0312 |
| VASP | r2scan+rvv10 | 600 | Li3Cl1F2 | 11.025 | 15 | −40.41324 | −0.082 | 0.0134 |
| VASP | r2scan+rvv10 | 600 | Li3Cl1F2 | 11.025 | 65 | −40.41340 | −0.242 | 0.0132 |
| VASP | r2scan+rvv10 (spin) | 500 | Pb2Cl2F2 | 20.503 | 12 | −140.69863 |  | 0.0720 |
| VASP | r2scan+rvv10 | 600 | Pb2Cl2F2 | 20.057 | 9 | −140.72882 | 0.007 | 0.0077 |
| VASP | r2scan+rvv10 | 600 | Pb2Cl2F2 | 20.057 | 24 | −140.72857 | 0.059 | 0.0256 |
